# Thermal conductivity of the lattice: Cr2SnCl10, polymorph S3

The nominal charges in Cr2SnCl10 are Cr +3, Sn +4 and Cl -1.

Thermal conductivity of the lattice of polymorph S3, from three-phonon and isotope scattering in the learned potential (phono3py, relaxation times, with the terms between branches)
| T (K) | Mean over directions (W/(m K)) | Share from coherence between branches |
| --- | --- | --- |
| 100 | 2.32 | 15% |
| 200 | 1.54 | 22% |
| 300 | 1.17 | 28% |
| 600 | 0.747 | 41% |
| 900 | 0.599 | 50% |

At 300 K, in W/(m K)
| Mean | Error bar | Along a | Along b | Along c | Mean with 30 nm grains |
| --- | --- | --- | --- | --- | --- |
| 1.2 | ±0.5 | 0.200 | 1.72 | 1.68 | 0.992 |

Sources of the error bar of S3, added in quadrature
| Source | Arithmetic | Change (W/(m K)) |
| --- | --- | --- |
| Mesh, carried on to an endless one | (1.170 − 1.021)/(∛(80/36) − 1) | 0.489 |
| Range of the constants | 0.959 − 1.021 | −0.062 |

Diffusivity κ/C and effusivity √(κC) of S3, from the mean conductivity and the harmonic heat capacity
| T (K) | κ (W/(m K)) | C (MJ/(m³ K)) | Diffusivity (mm²/s) | Effusivity (W √s/(m² K)) |
| --- | --- | --- | --- | --- |
| 100 | 2.32 | 0.852 | 2.72 | 1400 |
| 300 | 1.17 | 1.37 | 0.856 | 1260 |
| 600 | 0.747 | 1.47 | 0.508 | 1050 |

The modes of S3 at 300 K, with medians weighted by the heat carried as particles
| Median frequency (THz) | Speed (km/s) | Lifetime (ps) | Mean free path (nm) |
| --- | --- | --- | --- |
| 3.6 | 2.18 | 3.9 | 8.0 |

Anharmonicity of S3
| T (K) | Width ÷ frequency, capped at 100%, mean by heat capacity | Heat capacity in overdamped modes | Anharmonic share of the rms force |
| --- | --- | --- | --- |
| 100 | 2.2% | 0.0% | 27% |
| 300 | 4.6% | 0.0% | 49% |
| 600 | 8.6% | 0.1% | 65% |

Limits and warnings
The bar is the mean's alone, and covers the mesh and the range of the third-order constants, but those constants weren't tested against DFT for S3. It doesn't cover the harmonic supercell's size, four-phonon scattering, the shift of frequencies with temperature or defects, which may matter more. The values along a, b and c understate the anisotropy: on the same mesh the principal values of S3 at 300 K are 0.106, 1.68 and 1.72 W/(m K).
The formula for the coherence counts beating within one layer, chain or molecular unit as flow, even where no force joins that unit to the next. So it can overstate the conductivity across weak bonds, and with it the mean, which the bar doesn't cover.
In S3 a coarser mesh changes the value at 300 K by −13%, so it isn't converged to better than that.
The potential has no spins, so magnetic order, its heat capacity and its coupling to the lattice are left out.
In S3 49% of the rms force at 300 K isn't harmonic, so its values at that temperature and above are rough.
No separate long-range electric term is added to the phonons, so the splitting of longitudinal from transverse optical modes is missing at Γ and rough near it.
The values are for a perfect crystal, and assume that the phase survives at each temperature.

Wall time and hardware
The test of anharmonicity, the third-order constants and phono3py's three runs, in the learned potential, for S3 (52 atoms in the cell): 911 s on one H100 and 20 CPU cores, both shared with up to five other calculations.






Further known sources of error: the Lorentzian lines, which overstate the terms between branches.